# Phonons of SrSeO3 in DFT: SrEuCdSe3O9

Calculated with VASP (r²SCAN+rVV10) and phonopy.

## The displacements

| Run | Atom | Displacement (Å) | Energy above the undisplaced cell (meV) | Restoring force over displacement (eV/Å²) | Electronic steps |
| --- | --- | --- | --- | --- | --- |
| 1 | O 1 | 0.0122 0.0105 −0.0119 | 3.99 | 16.995 | 8 |
| 2 | O 1 | −0.0122 0.0105 0.0119 | 1.90 | 6.327 | 8 |
| 3 | O 1 | 0.0129 −0.0100 0.0115 | 4.37 | 23.224 | 8 |
| 4 | O 25 | 0.0122 0.0105 −0.0119 | 2.07 | 10.323 | 8 |
| 5 | O 25 | 0.0129 −0.0100 0.0115 | 3.28 | 18.115 | 8 |
| 6 | Se 37 | 0.0122 0.0105 −0.0119 | 7.22 | 35.347 | 8 |
| 7 | Se 37 | 0.0129 −0.0100 0.0115 | 6.87 | 38.765 | 8 |
| 8 | Sr 49 | 0.0122 0.0105 −0.0119 | 1.50 | 5.513 | 8 |
| 9 | Sr 49 | 0.0129 −0.0100 0.0115 | 1.76 | 6.035 | 8 |
| 10 | O 1 | −0.0122 −0.0105 0.0119 | 3.71 | 17.884 | 8 |
| 11 | O 1 | 0.0122 −0.0105 −0.0119 | 1.34 | 6.232 | 8 |
| 12 | O 1 | −0.0129 0.0100 −0.0115 | 5.31 | 21.608 | 8 |
| 13 | O 25 | −0.0122 −0.0105 0.0119 | 2.82 | 10.439 | 8 |
| 14 | O 25 | −0.0129 0.0100 −0.0115 | 4.92 | 19.242 | 8 |
| 15 | Se 37 | −0.0122 −0.0105 0.0119 | 7.96 | 36.935 | 8 |
| 16 | Se 37 | −0.0129 0.0100 −0.0115 | 9.25 | 38.235 | 8 |
| 17 | Sr 49 | −0.0122 −0.0105 0.0119 | 1.41 | 5.425 | 8 |
| 18 | Sr 49 | −0.0129 0.0100 −0.0115 | 1.39 | 6.029 | 8 |

## The run that the report quotes

```
DAV:   2    -0.738598415987E+03    0.78529E-02   -0.56082E-01   776   0.234E+00    0.157E+01
DAV:   3    -0.738606574384E+03   -0.81584E-02   -0.19478E-01   776   0.120E+00    0.149E+00
DAV:   4    -0.738599575526E+03    0.69989E-02   -0.45908E-02   800   0.887E-01    0.132E+00
DAV:   5    -0.738600138352E+03   -0.56283E-03   -0.36433E-03   696   0.183E-01    0.121E-01
DAV:   6    -0.738600123099E+03    0.15252E-04   -0.51904E-04   792   0.942E-02    0.151E-01
DAV:   7    -0.738600128253E+03   -0.51538E-05   -0.47440E-05   752   0.300E-02    0.125E-02
DAV:   8    -0.738600129154E+03   -0.90072E-06   -0.65070E-06   560   0.112E-02
   1 F= -.73860013E+03 E0= -.73860013E+03  d E =-.131302E-15
```

```
  FREE ENERGIE OF THE ION-ELECTRON SYSTEM (eV)
  ---------------------------------------------------
  free  energy   TOTEN  =      -738.60012915 eV

  energy  without entropy=     -738.60012915  energy(sigma->0) =     -738.60012915
 POSITION                                       TOTAL-FORCE (eV/Angst)
 -----------------------------------------------------------------------------------
      3.32893      5.39393      1.06424         0.009334     -0.023004      0.016485
      1.43298     -0.04719      7.25740         0.022503     -0.029757      0.026039
      5.88526     -0.04719      7.26674         0.014277     -0.027036      0.017066
      3.32893     -0.04719      1.06424         0.015660     -0.022915      0.009803
      7.78121     -0.04719      1.07358         0.018287     -0.019907      0.013965
     12.23349     -0.04719      1.08293         0.010654     -0.011805      0.011116
     -0.77261      2.67337      5.13827        -0.067730     -0.000836     -0.071370
      3.67967      2.67337      5.14761        -0.012879     -0.019251     -0.009273
      1.12334      8.11448     -1.05489        -0.008875     -0.024119     -0.014607
      5.57562      2.67337     -1.04555        -0.017204     -0.033863     -0.017540
      3.67967     -2.76775      5.14761        -0.012437     -0.024650     -0.008485
      1.12334      2.67337     -1.05489        -0.017458     -0.022379     -0.011722
      5.57562      5.48831     -1.04555        -0.073429      0.296434     -0.298127
      3.67967      0.04719      5.14761        -0.010963      0.020443     -0.009432
      1.12334      5.48831     -1.05489        -0.010854      0.025292     -0.014620
     -0.77261      5.48831      5.13827        -0.017036      0.019427     -0.013317
      3.67967      5.48831      5.14761        -0.015142      0.022478     -0.008114
     -5.22489      5.48831      5.12892        -0.014160      0.019765     -0.011540
      3.32893      2.76775      1.06424         0.014482      0.021179      0.011942
      7.78121      2.76775      1.07358         0.019378      0.018304      0.017191
      5.88526     -2.67337      7.26674         0.008683      0.019556      0.010345
      3.32893      8.20887      1.06424         0.013656      0.021920      0.009014
      1.43298      2.76775      7.25740         0.017501      0.027377      0.016822
      5.88526      2.76775      7.26674         0.015754      0.021467      0.008757
      0.72566      4.08084      2.40364         0.037336      0.000544      0.013905
      5.17793      4.08084      2.41299         0.045557     -0.001314      0.017499
      3.28198     -1.36028      8.60614         0.058219     -0.007554      0.019330
      7.07388      4.08084     -3.78017         0.040182     -0.002152      0.007377
      5.17793     -1.36028      2.41299         0.046347      0.001043      0.015036
      9.63021     -1.36028      2.42233         0.050933      0.007355      0.016550
      1.83067      1.36028      3.79886        -0.039715      0.004003     -0.021503
      6.28294      1.36028      3.80821        -0.032822      0.000315     -0.013987
      3.72662      6.80140     -2.39429        -0.412228      0.034430     -0.072564
      1.83067      6.80140      3.79886        -0.044052     -0.001588     -0.014973
     -0.06528      1.36028      9.99202        -0.043015      0.000252     -0.011657
     -2.62161      6.80140      3.78952        -0.048975     -0.002337     -0.016047
     -0.95385      1.37033      4.05436         0.572244     -0.356381      0.482403
      3.51137      1.36028      4.07518         0.039321     -0.000551      0.031222
      7.96365      1.36028      4.08452         0.031801     -0.000637      0.038954
     -0.94090      6.80140      4.06583         0.064009      0.008458      0.045207
      3.51137      6.80140      4.07518         0.059239      0.001093      0.035929
      1.61542      1.36028     10.26834         0.057800      0.001222      0.037122
      3.49723      4.08084      2.13667        -0.058522      0.001832     -0.041469
      7.94950      4.08084      2.14602        -0.072635      0.008430     -0.048257
     -0.95505      4.08084      2.12733        -0.047086      0.015358     -0.047617
      3.49723     -1.36028      2.13667        -0.061482      0.000881     -0.037324
      7.94950     -1.36028      2.14602        -0.067384     -0.004689     -0.042575
      5.39318      4.08084     -4.05649        -0.048617     -0.010120     -0.023784
      1.14267      1.36028      1.24739        -0.002071     -0.001262     -0.002323
      5.59494      1.36028      1.25674        -0.011460      0.002356     -0.007869
     10.04722      1.36028      1.26608        -0.025841     -0.001072     -0.037891
      1.14267      6.80140      1.24739        -0.007425      0.001573     -0.000412
     -0.75328      1.36028      7.44055        -0.006365     -0.013030     -0.042254
      3.69899      1.36028      7.44990        -0.011871      0.000584     -0.008605
      1.41366      4.08084      4.95511         0.008608     -0.007040      0.004865
      5.86593      4.08084      4.96446         0.005936      0.000295      0.003746
     -3.03862      4.08084      4.94577         0.002562      0.026338      0.020910
      7.76188      4.08084     -1.22870        -0.017862      0.025710      0.001712
      5.86593     -1.36028      4.96446         0.005616     -0.000862      0.002062
      3.30961      4.08084     -1.23805         0.031713     -0.005606      0.016880
 -----------------------------------------------------------------------------------
    total drift:                               -0.000332      0.000035     -0.000274
```

## Frequencies at the wave vectors that the supercell holds, in THz

(−0.333, 0.000, −0.333): 0.78 2.07 2.72 2.73 3.08 3.37 3.40 4.06 4.37 4.55 4.66 4.81 4.98 5.51 5.66 5.86 6.53 6.75 10.88 11.27 11.96 12.74 13.53 14.52 21.87 22.18 22.37 23.71 24.48 24.69

(0.333, 0.500, −0.167): 1.51 1.51 2.75 2.75 3.24 3.24 4.07 4.07 4.41 4.41 4.77 4.77 5.53 5.53 6.00 6.00 7.01 7.01 11.47 11.47 12.09 12.09 13.53 13.53 22.40 22.40 23.35 23.35 24.35 24.35

(0.000, 0.500, 0.500): 2.35 2.35 2.67 2.67 3.03 3.03 3.39 3.39 4.26 4.26 4.55 4.55 6.00 6.00 6.82 6.82 7.41 7.41 11.03 11.03 11.62 11.62 13.63 13.63 21.82 21.82 23.44 23.44 24.39 24.39

Further known sources of error: the phonons' missing dipole–dipole term.
